# Charges and bonding: Ba2AuF7, polymorph S6

Calculated with VASP (r²SCAN+rVV10, r²SCAN and HSE06).

The nominal charges in Ba2AuF7 are Ba +2, Au +3 and F -1.

Charges and bonding of Ba2AuF7 in polymorph S6
Structure: S6 (P21/c), 20 atoms
Method: Bader basins of the density in r²SCAN with rVV10, by critic2

Bader charges (e) and basin volumes (Å³), as each element's mean (± is the change with lighter settings and to HSE06, and at least 0.01)
Ba: +1.72 ± 0.02, nominal charge +2, volume 22.7
Au: +1.52 ± 0.05, nominal charge +3, volume 17.8
F: -0.71 ± 0.01, nominal charge -1, volume 14.2, sites from -0.85 to -0.60
Nominal charges are assumed with the formula, for every polymorph alike, and need not be this structure's oxidation states

Hirshfeld charges (e), as each element's mean
Ba +0.40, Au +0.70, F -0.22

Least density on the line between neighbours (e/Å³), as a mean, with their mean distance and the ELF there
Au–F: 0.92 at 1.94 Å, ELF 0.23
Ba–F: 0.15 at 2.81 Å, ELF 0.05

Range of the smooth density's electrostatic energy at the nuclei, among each element's sites (eV; not core levels: no exchange, correlation or one-centre terms)
Ba 0.00, Au 0.00, F 3.13

Wall time and hardware
Rough PBE steps, only to start the orbitals (for the charges), in VASP at 600 eV, 20 atoms of S6 (P21/c), 15 k-points, 106 bands: 60 s on 16 CPU cores (AMD EPYC)
r²SCAN+rVV10, self-consistent (for the charges), in VASP at 600 eV, 20 atoms of S6 (P21/c), 15 k-points, 106 bands: 107 s on 16 CPU cores (AMD EPYC)
r²SCAN+rVV10, ELF of converged orbitals (for the charges), in VASP at 600 eV, 20 atoms of S6 (P21/c), 15 k-points, 108 bands: 6 s on 16 CPU cores (AMD EPYC)
Rough PBE steps, only to start the orbitals (for the charges' error bars), in VASP at 500 eV, 20 atoms of S6 (P21/c), 8 k-points, 106 bands: 29 s on 16 CPU cores (AMD EPYC)
r²SCAN, self-consistent (for the charges' error bars), in VASP at 500 eV, 20 atoms of S6 (P21/c), 8 k-points, 106 bands: 52 s on 16 CPU cores (AMD EPYC)
HSE06, self-consistent from converged r²SCAN orbitals (for the charges' error bars), in VASP at 500 eV, 20 atoms of S6 (P21/c), 8 k-points, 96 bands: 1120 s on 16 CPU cores (AMD EPYC)
Bader basins in critic2, 20 atoms of S6 (P21/c), grid 64×120×144: 2.8 s with 16 CPU threads (AMD EPYC)
Hirshfeld charges in critic2, 20 atoms of S6 (P21/c), grid 64×120×144: 7.6 s with 16 CPU threads (AMD EPYC)
